# A comparison of methods: K7Na7Tl7Ag7Hg8O18 (part 2 of 2)

The nominal charges in K7Na7Tl7Ag7Hg8O18 are K +1, Na +1, Tl +1, Ag +1, Hg +1 and O -2.

VASP's OUTCAR for K2HgO2, relaxed in r2SCAN+rVV10
  FREE ENERGIE OF THE ION-ELECTRON SYSTEM (eV)
  ---------------------------------------------------
  free  energy   TOTEN  =       -82.68551409 eV
  energy  without entropy=      -82.68551409  energy(sigma->0) =      -82.68551409
  in kB      -0.92332    -0.92332    -0.22154     0.00000     0.00000     0.00000
  external pressure =       -0.69 kB  Pullay stress =        0.00 kB
 VOLUME and BASIS-vectors are now :
 -----------------------------------------------------------------------------
  energy-cutoff  :      600.00
  volume of cell :      103.23
      direct lattice vectors                 reciprocal lattice vectors
    -3.853109597  0.000000000 -0.000000000    -0.259530640 -0.000000000 -0.071909378
    -0.000000000  3.853109597 -0.000000000     0.000000000  0.259530640 -0.071909378
     1.926554798 -1.926554798 -6.953195983     0.000000000  0.000000000 -0.143818757
  length of vectors
     3.853109597  3.853109597  7.467942230     0.269308581  0.269308581  0.143818757

VASP's OUTCAR for KTlO, relaxed in r2SCAN+D3(BJ)
  FREE ENERGIE OF THE ION-ELECTRON SYSTEM (eV)
  ---------------------------------------------------
  free  energy   TOTEN  =      -142.39969091 eV
  energy  without entropy=     -142.39969091  energy(sigma->0) =     -142.39969091
 Edisp (eV)   -0.63122
  in kB      -0.71926    -0.70022    -0.65380    -0.00000    -0.00000    -0.07235
  external pressure =       -0.69 kB  Pullay stress =        0.00 kB
 VOLUME and BASIS-vectors are now :
 -----------------------------------------------------------------------------
  energy-cutoff  :      600.00
  volume of cell :      136.70
      direct lattice vectors                 reciprocal lattice vectors
    -0.000000000  3.596414265  0.000000000     0.078130797  0.278054731  0.023590386
    -1.793332370  0.000000000  5.939474162     0.000087734 -0.000000000  0.168391563
     6.400532052 -1.798207132 -0.003334764     0.156261593 -0.000000000  0.047180772
  length of vectors
     3.596414265  6.204304499  6.648335924     0.289785025  0.168391586  0.163229013

VASP's OUTCAR for KTlO, relaxed in r2SCAN+D4
  FREE ENERGIE OF THE ION-ELECTRON SYSTEM (eV)
  ---------------------------------------------------
  free  energy   TOTEN  =      -142.10769269 eV
  energy  without entropy=     -142.10769269  energy(sigma->0) =     -142.10769269
  Edisp (eV):   -0.33215
  in kB      -0.81039    -0.82693    -1.09662    -0.00000    -0.00000    -0.29171
  external pressure =       -0.91 kB  Pullay stress =        0.00 kB
 VOLUME and BASIS-vectors are now :
 -----------------------------------------------------------------------------
  energy-cutoff  :      600.00
  volume of cell :      138.73
      direct lattice vectors                 reciprocal lattice vectors
     0.000000000  3.611069703  0.000000000     0.077635214  0.276926252  0.023360058
    -1.794953161  0.000000000  5.965377869    -0.000165856 -0.000000000  0.167584069
     6.438459111 -1.805534851  0.006372063     0.155270427 -0.000000000  0.046720116
  length of vectors
     3.611069703  6.229573819  6.686834260     0.288549940  0.167584151  0.162147078

VASP's OUTCAR for KTlO, relaxed in r2SCAN+rVV10
  FREE ENERGIE OF THE ION-ELECTRON SYSTEM (eV)
  ---------------------------------------------------
  free  energy   TOTEN  =      -139.83948363 eV
  energy  without entropy=     -139.83948363  energy(sigma->0) =     -139.83948363
  in kB      -0.71837    -0.76582    -0.65019    -0.00000     0.00000     0.01449
  external pressure =       -0.71 kB  Pullay stress =        0.00 kB
 VOLUME and BASIS-vectors are now :
 -----------------------------------------------------------------------------
  energy-cutoff  :      600.00
  volume of cell :      136.40
      direct lattice vectors                 reciprocal lattice vectors
     0.000000000  3.591138950 -0.000000000     0.077977178  0.278463188  0.023876214
    -1.813716066 -0.000000000  5.923403873    -0.000633790  0.000000000  0.168627787
     6.404761659 -1.795569475  0.024072408     0.155954357  0.000000000  0.047752429
  length of vectors
     3.591138950  6.194859112  6.651738204     0.290159027  0.168628978  0.163101367

VASP's OUTCAR for NaTlO2, relaxed in r2SCAN+D3(BJ)
  FREE ENERGIE OF THE ION-ELECTRON SYSTEM (eV)
  ---------------------------------------------------
  free  energy   TOTEN  =       -73.99796508 eV
  energy  without entropy=      -73.99796508  energy(sigma->0) =      -73.99796508
 Edisp (eV)   -0.44277
  in kB      -1.76427    -1.76427    -1.66670     0.00000     0.00000     0.00000
  external pressure =       -1.73 kB  Pullay stress =        0.00 kB
 VOLUME and BASIS-vectors are now :
 -----------------------------------------------------------------------------
  energy-cutoff  :      600.00
  volume of cell :       52.82
      direct lattice vectors                 reciprocal lattice vectors
    -1.677361229  2.905274871  0.000000000    -0.298087252  0.172100755  0.061511004
     1.677361229  2.905274871  0.000000000     0.298087252  0.172100755  0.061511004
    -0.000000000  1.936849914 -5.419084581    -0.000000000  0.000000000 -0.184533012
  length of vectors
     3.354722458  3.354722458  5.754812359     0.349654520  0.349654520  0.184533012

VASP's OUTCAR for NaTlO2, relaxed in r2SCAN+D4
  FREE ENERGIE OF THE ION-ELECTRON SYSTEM (eV)
  ---------------------------------------------------
  free  energy   TOTEN  =       -73.82709250 eV
  energy  without entropy=      -73.82709250  energy(sigma->0) =      -73.82709250
  Edisp (eV):   -0.26966
  in kB      -1.70114    -1.70114    -1.64578     0.00000     0.00000    -0.00000
  external pressure =       -1.68 kB  Pullay stress =        0.00 kB
 VOLUME and BASIS-vectors are now :
 -----------------------------------------------------------------------------
  energy-cutoff  :      600.00
  volume of cell :       53.15
      direct lattice vectors                 reciprocal lattice vectors
    -1.679902390  2.909676291  0.000000000    -0.297636341  0.171840421  0.061305015
     1.679902390  2.909676291  0.000000000     0.297636341  0.171840421  0.061305015
     0.000000000  1.939784194 -5.437293103    -0.000000000  0.000000000 -0.183915044
  length of vectors
     3.359804780  3.359804780  5.772947169     0.349105753  0.349105753  0.183915044

VASP's OUTCAR for NaTlO2, relaxed in r2SCAN+rVV10
  FREE ENERGIE OF THE ION-ELECTRON SYSTEM (eV)
  ---------------------------------------------------
  free  energy   TOTEN  =       -72.49739967 eV
  energy  without entropy=      -72.49739967  energy(sigma->0) =      -72.49739967
  in kB      -1.28857    -1.28857    -2.60788     0.00000    -0.00000     0.00000
  external pressure =       -1.73 kB  Pullay stress =        0.00 kB
 VOLUME and BASIS-vectors are now :
 -----------------------------------------------------------------------------
  energy-cutoff  :      600.00
  volume of cell :       52.91
      direct lattice vectors                 reciprocal lattice vectors
    -3.355057872 -0.000000000  0.000000000    -0.298057452 -0.172083550  0.122837218
     1.677528936 -2.905565348  0.000000000     0.000000000 -0.344167100  0.061418609
     1.677528936  0.968521783  5.427236794    -0.000000000  0.000000000  0.184255826
  length of vectors
     3.355057872  3.355057872  5.762554728     0.365431218  0.349604403  0.184255826

VASP's OUTCAR for Na5TlO4, relaxed in r2SCAN+D3(BJ)
  FREE ENERGIE OF THE ION-ELECTRON SYSTEM (eV)
  ---------------------------------------------------
  free  energy   TOTEN  =      -875.95121440 eV
  energy  without entropy=     -875.95121440  energy(sigma->0) =     -875.95121440
 Edisp (eV)   -8.01983
  in kB      -0.29060    -0.32197    -0.33597     0.00000     0.00000     0.00000
  external pressure =       -0.32 kB  Pullay stress =        0.00 kB
 VOLUME and BASIS-vectors are now :
 -----------------------------------------------------------------------------
  energy-cutoff  :      600.00
  volume of cell :     1204.40
      direct lattice vectors                 reciprocal lattice vectors
   -10.619854167  0.000000000  0.000000000    -0.094163252  0.000000000  0.000000000
     0.000000000  0.000000000-10.634610197     0.000000000  0.000000000 -0.094032596
     0.000000000-10.664236897  0.000000000     0.000000000 -0.093771360  0.000000000
  length of vectors
    10.619854167 10.634610197 10.664236897     0.094163252  0.094032596  0.093771360

VASP's OUTCAR for Na5TlO4, relaxed in r2SCAN+D4
  FREE ENERGIE OF THE ION-ELECTRON SYSTEM (eV)
  ---------------------------------------------------
  free  energy   TOTEN  =      -870.76520220 eV
  energy  without entropy=     -870.76520220  energy(sigma->0) =     -870.76520220
  Edisp (eV):   -2.76231
  in kB      -0.34528    -0.30713    -0.34022     0.00000     0.00000     0.00000
  external pressure =       -0.33 kB  Pullay stress =        0.00 kB
 VOLUME and BASIS-vectors are now :
 -----------------------------------------------------------------------------
  energy-cutoff  :      600.00
  volume of cell :     1219.72
      direct lattice vectors                 reciprocal lattice vectors
   -10.657938316  0.000000000  0.000000000    -0.093826777 -0.000000000 -0.000000000
     0.000000000  0.000000000-10.681450495    -0.000000000 -0.000000000 -0.093620244
     0.000000000-10.714092760  0.000000000    -0.000000000 -0.093335014 -0.000000000
  length of vectors
    10.657938316 10.681450495 10.714092760     0.093826777  0.093620244  0.093335014

VASP's OUTCAR for Na5TlO4, relaxed in r2SCAN+rVV10
  FREE ENERGIE OF THE ION-ELECTRON SYSTEM (eV)
  ---------------------------------------------------
  free  energy   TOTEN  =      -846.85836437 eV
  energy  without entropy=     -846.85836437  energy(sigma->0) =     -846.85836437
  in kB      -0.50076     0.14314    -0.14583     0.00000     0.00000    -0.00000
  external pressure =       -0.17 kB  Pullay stress =        0.00 kB
 VOLUME and BASIS-vectors are now :
 -----------------------------------------------------------------------------
  energy-cutoff  :      600.00
  volume of cell :     1212.07
      direct lattice vectors                 reciprocal lattice vectors
   -10.653470875  0.000000000  0.000000000    -0.093866122 -0.000000000 -0.000000000
     0.000000000  0.000000000-10.655445148    -0.000000000 -0.000000000 -0.093848730
     0.000000000-10.677409347  0.000000000    -0.000000000 -0.093655677 -0.000000000
  length of vectors
    10.653470875 10.655445148 10.677409347     0.093866122  0.093848730  0.093655677

VASP's OUTCAR for Ag5Hg3, relaxed in r2SCAN+D3(BJ)
  FREE ENERGIE OF THE ION-ELECTRON SYSTEM (eV)
  ---------------------------------------------------
  free  energy   TOTEN  =      -245.94559128 eV
  energy  without entropy=     -245.93509457  energy(sigma->0) =     -245.94034292
 Edisp (eV)   -2.08978
  in kB      -9.11435    -3.40694   -10.30587     0.00000     0.00000     0.00000
  external pressure =       -7.61 kB  Pullay stress =        0.00 kB
 VOLUME and BASIS-vectors are now :
 -----------------------------------------------------------------------------
  energy-cutoff  :      600.00
  volume of cell :      147.78
      direct lattice vectors                 reciprocal lattice vectors
     0.000000000  0.000000000  4.247761123     0.000000000  0.000000000  0.235418135
     4.174523376 -4.167076405  0.000000000     0.119774153 -0.119988201  0.000000000
     4.174523376  4.167076405  0.000000000     0.119774153  0.119988201  0.000000000
  length of vectors
     4.247761123  5.898404121  5.898404121     0.235418135  0.169537653  0.169537653

VASP's OUTCAR for Ag5Hg3, relaxed in r2SCAN+D4
  FREE ENERGIE OF THE ION-ELECTRON SYSTEM (eV)
  ---------------------------------------------------
  free  energy   TOTEN  =      -245.37571884 eV
  energy  without entropy=     -245.36521862  energy(sigma->0) =     -245.37046873
  Edisp (eV):   -1.50657
  in kB      -7.54130    -2.27420    -8.71251     0.00000     0.00000     0.00000
  external pressure =       -6.18 kB  Pullay stress =        0.00 kB
 VOLUME and BASIS-vectors are now :
 -----------------------------------------------------------------------------
  energy-cutoff  :      600.00
  volume of cell :      148.87
      direct lattice vectors                 reciprocal lattice vectors
     0.000000000  0.000000000  4.259049817    -0.000000000  0.000000000  0.234794154
     4.181161083 -4.180037315  0.000000000     0.119584008 -0.119616157  0.000000000
     4.181161083  4.180037315  0.000000000     0.119584008  0.119616157 -0.000000000
  length of vectors
     4.259049817  5.912260139  5.912260139     0.234794154  0.169140060  0.169140060

VASP's OUTCAR for Ag5Hg3, relaxed in r2SCAN+rVV10
  FREE ENERGIE OF THE ION-ELECTRON SYSTEM (eV)
  ---------------------------------------------------
  free  energy   TOTEN  =      -239.74717090 eV
  energy  without entropy=     -239.73674618  energy(sigma->0) =     -239.74195854
  in kB      -7.62318    -2.62585    -9.28567    -0.00000     0.00000     0.00000
  external pressure =       -6.51 kB  Pullay stress =        0.00 kB
 VOLUME and BASIS-vectors are now :
 -----------------------------------------------------------------------------
  energy-cutoff  :      600.00
  volume of cell :      148.08
      direct lattice vectors                 reciprocal lattice vectors
     0.000000000  0.000000000  4.251869920    -0.000000000  0.000000000  0.235190638
     4.170014631 -4.175776229  0.000000000     0.119903656 -0.119738217  0.000000000
     4.170014631  4.175776229  0.000000000     0.119903656  0.119738217 -0.000000000
  length of vectors
     4.251869920  5.901366718  5.901366718     0.235190638  0.169452434  0.169452434

VASP's OUTCAR for Ag5Hg8, relaxed in r2SCAN+D3(BJ)
  FREE ENERGIE OF THE ION-ELECTRON SYSTEM (eV)
  ---------------------------------------------------
  free  energy   TOTEN  =      -986.17244816 eV
  energy  without entropy=     -986.14305822  energy(sigma->0) =     -986.15775319
 Edisp (eV)   -6.32854
  in kB      -3.36876    -3.36876    -3.36876     0.00000     0.00000    -0.00000
  external pressure =       -3.37 kB  Pullay stress =        0.00 kB
 VOLUME and BASIS-vectors are now :
 -----------------------------------------------------------------------------
  energy-cutoff  :      600.00
  volume of cell :      520.49
      direct lattice vectors                 reciprocal lattice vectors
    -5.067393180  5.067393180  5.067393180     0.000000000  0.098670062  0.098670062
     5.067393180 -5.067393180  5.067393180     0.098670062  0.000000000  0.098670062
     5.067393180  5.067393180 -5.067393180     0.098670062  0.098670062  0.000000000
  length of vectors
     8.776982450  8.776982450  8.776982450     0.139540540  0.139540540  0.139540540

VASP's OUTCAR for Ag5Hg8, relaxed in r2SCAN+D4
  FREE ENERGIE OF THE ION-ELECTRON SYSTEM (eV)
  ---------------------------------------------------
  free  energy   TOTEN  =      -984.49039896 eV
  energy  without entropy=     -984.45993455  energy(sigma->0) =     -984.47516675
  Edisp (eV):   -4.59023
  in kB      -3.47384    -3.47384    -3.47384    -0.00000    -0.00000     0.00000
  external pressure =       -3.47 kB  Pullay stress =        0.00 kB
 VOLUME and BASIS-vectors are now :
 -----------------------------------------------------------------------------
  energy-cutoff  :      600.00
  volume of cell :      525.74
      direct lattice vectors                 reciprocal lattice vectors
    -5.084359291  5.084359291  5.084359291     0.000000000  0.098340808  0.098340808
     5.084359291 -5.084359291  5.084359291     0.098340808  0.000000000  0.098340808
     5.084359291  5.084359291 -5.084359291     0.098340808  0.098340808  0.000000000
  length of vectors
     8.806368616  8.806368616  8.806368616     0.139074904  0.139074904  0.139074904

VASP's OUTCAR for Ag5Hg8, relaxed in r2SCAN+rVV10
  FREE ENERGIE OF THE ION-ELECTRON SYSTEM (eV)
  ---------------------------------------------------
  free  energy   TOTEN  =      -966.08283509 eV
  energy  without entropy=     -966.05344034  energy(sigma->0) =     -966.06813772
  in kB      -3.64906    -3.64906    -3.64906    -0.00000     0.00000    -0.00000
  external pressure =       -3.65 kB  Pullay stress =        0.00 kB
 VOLUME and BASIS-vectors are now :
 -----------------------------------------------------------------------------
  energy-cutoff  :      600.00
  volume of cell :      521.24
      direct lattice vectors                 reciprocal lattice vectors
    -5.069812276  5.069812276  5.069812276     0.000000000  0.098622981  0.098622981
     5.069812276 -5.069812276  5.069812276     0.098622981  0.000000000  0.098622981
     5.069812276  5.069812276 -5.069812276     0.098622981  0.098622981  0.000000000
  length of vectors
     8.781172447  8.781172447  8.781172447     0.139473957  0.139473957  0.139473957

VASP's OUTCAR for Ag7Hg3, relaxed in r2SCAN+D3(BJ)
  FREE ENERGIE OF THE ION-ELECTRON SYSTEM (eV)
  ---------------------------------------------------
  free  energy   TOTEN  =      -285.16372315 eV
  energy  without entropy=     -285.15114140  energy(sigma->0) =     -285.15743228
 Edisp (eV)   -2.66135
  in kB      -4.38268    -6.83639   -10.99738     0.00000    -0.00000     1.10623
  external pressure =       -7.41 kB  Pullay stress =        0.00 kB
 VOLUME and BASIS-vectors are now :
 -----------------------------------------------------------------------------
  energy-cutoff  :      600.00
  volume of cell :      180.81
      direct lattice vectors                 reciprocal lattice vectors
     0.000000000  4.213583672  0.000000000     0.066720894  0.237327671  0.014298690
    -1.227171072  0.000000000  5.726255222    -0.000455720 -0.000000000  0.174536536
     7.489713455 -2.106791836  0.019555878     0.133441788 -0.000000000  0.028597381
  length of vectors
     4.213583672  5.856274217  7.780408852     0.246942410  0.174537131  0.136471685

VASP's OUTCAR for Ag7Hg3, relaxed in r2SCAN+D4
  FREE ENERGIE OF THE ION-ELECTRON SYSTEM (eV)
  ---------------------------------------------------
  free  energy   TOTEN  =      -284.43080369 eV
  energy  without entropy=     -284.41830608  energy(sigma->0) =     -284.42455489
  Edisp (eV):   -1.90929
  in kB      -4.04953    -6.24629   -10.39120     0.00000    -0.00000     1.21044
  external pressure =       -6.90 kB  Pullay stress =        0.00 kB
 VOLUME and BASIS-vectors are now :
 -----------------------------------------------------------------------------
  energy-cutoff  :      600.00
  volume of cell :      182.33
      direct lattice vectors                 reciprocal lattice vectors
     0.000000000  4.225602416  0.000000000     0.066531142  0.236652648  0.014292075
    -1.233380919  0.000000000  5.741520597    -0.000375917 -0.000000000  0.174089135
     7.511793119 -2.112801208  0.016220473     0.133062284 -0.000000000  0.028584149
  length of vectors
     4.225602416  5.872502640  7.803283150     0.246242019  0.174089540  0.136097851

VASP's OUTCAR for Ag7Hg3, relaxed in r2SCAN+rVV10
  FREE ENERGIE OF THE ION-ELECTRON SYSTEM (eV)
  ---------------------------------------------------
  free  energy   TOTEN  =      -277.40253757 eV
  energy  without entropy=     -277.38999634  energy(sigma->0) =     -277.39626696
  in kB      -5.00370    -6.22500   -11.33708     0.00000    -0.00000     1.62460
  external pressure =       -7.52 kB  Pullay stress =        0.00 kB
 VOLUME and BASIS-vectors are now :
 -----------------------------------------------------------------------------
  energy-cutoff  :      600.00
  volume of cell :      181.50
      direct lattice vectors                 reciprocal lattice vectors
     0.000000000  4.209398829  0.000000000     0.066609436  0.237563614  0.014191398
    -1.223804514  0.000000000  5.744108492     0.000671005 -0.000000000  0.174234379
     7.512608141 -2.104699414 -0.028932262     0.133218871 -0.000000000  0.028382795
  length of vectors
     4.209398829  5.873029870  7.801915008     0.247132927  0.174235672  0.136208850

VASP's OUTCAR for Hg, relaxed in r2SCAN+D3(BJ)
  FREE ENERGIE OF THE ION-ELECTRON SYSTEM (eV)
  ---------------------------------------------------
  free  energy   TOTEN  =      -148.41776412 eV
  energy  without entropy=     -148.41426076  energy(sigma->0) =     -148.41601244
 Edisp (eV)   -0.58085
  in kB      -2.30060    -3.04498     3.26895    -4.28476    -1.19244     0.61948
  external pressure =       -0.69 kB  Pullay stress =        0.00 kB
 VOLUME and BASIS-vectors are now :
 -----------------------------------------------------------------------------
  energy-cutoff  :      600.00
  volume of cell :       76.49
      direct lattice vectors                 reciprocal lattice vectors
     3.045251057 -0.080146155  0.246181790     0.329685444  0.134418877  0.027614590
    -1.141433512  2.853346275 -0.261803141     0.002493014  0.359368091  0.086156319
     0.126761206 -2.167383640  9.036742899    -0.008909169  0.006749358  0.112403086
  length of vectors
     3.056236718  3.084314561  9.293887371     0.357104315  0.369559943  0.112957429

VASP's OUTCAR for Hg, relaxed in r2SCAN+D4
  FREE ENERGIE OF THE ION-ELECTRON SYSTEM (eV)
  ---------------------------------------------------
  free  energy   TOTEN  =      -148.25296175 eV
  energy  without entropy=     -148.24871084  energy(sigma->0) =     -148.25083630
  Edisp (eV):   -0.42414
  in kB       1.41810     2.32593     2.71233    -2.96479     0.61770    -0.33488
  external pressure =        2.15 kB  Pullay stress =        0.00 kB
 VOLUME and BASIS-vectors are now :
 -----------------------------------------------------------------------------
  energy-cutoff  :      600.00
  volume of cell :       77.54
      direct lattice vectors                 reciprocal lattice vectors
     3.014120246  0.054892666  0.283041032     0.327500626  0.117531145  0.022689763
    -1.003981043  2.849959174 -0.271247620    -0.014522516  0.353951950  0.086006057
     0.161075618 -2.209642268  9.120827576    -0.010595016  0.006879035  0.111492822
  length of vectors
     3.027878182  3.033779903  9.386051351     0.348690487  0.364540709  0.112206171

VASP's OUTCAR for Hg, relaxed in r2SCAN+rVV10
  FREE ENERGIE OF THE ION-ELECTRON SYSTEM (eV)
  ---------------------------------------------------
  free  energy   TOTEN  =      -146.06523150 eV
  energy  without entropy=     -146.06087690  energy(sigma->0) =     -146.06305420
  in kB      -3.54876    -4.20422     4.87885     0.73948    -0.32343    -0.49660
  external pressure =       -0.96 kB  Pullay stress =        0.00 kB
 VOLUME and BASIS-vectors are now :
 -----------------------------------------------------------------------------
  energy-cutoff  :      600.00
  volume of cell :       75.97
      direct lattice vectors                 reciprocal lattice vectors
     3.067874688  0.031842585  0.231201813     0.331021048 -0.114055470 -0.051467037
     1.032608614  2.889994206  0.236958244     0.000106578  0.350052311 -0.049625645
     1.798631693  1.247516769  8.803670462    -0.008696137 -0.006426632  0.116276328
  length of vectors
     3.076739074  3.078066970  9.071713601     0.353881958  0.353552453  0.116778033

VASP's OUTCAR for Ag3Hg, relaxed in r2SCAN+D3(BJ)
  FREE ENERGIE OF THE ION-ELECTRON SYSTEM (eV)
  ---------------------------------------------------
  free  energy   TOTEN  =      -108.10578426 eV
  energy  without entropy=     -108.09871016  energy(sigma->0) =     -108.10224721
 Edisp (eV)   -1.07974
  in kB      -6.74407    -6.74407    -6.74407     0.00000     0.00000    -0.00000
  external pressure =       -6.74 kB  Pullay stress =        0.00 kB
 VOLUME and BASIS-vectors are now :
 -----------------------------------------------------------------------------
  energy-cutoff  :      600.00
  volume of cell :       71.18
      direct lattice vectors                 reciprocal lattice vectors
     4.144391678  0.000000000  0.000000000     0.241289935  0.000000000  0.000000000
     0.000000000  4.144391678  0.000000000     0.000000000  0.241289935  0.000000000
     0.000000000  0.000000000  4.144391678     0.000000000  0.000000000  0.241289935
  length of vectors
     4.144391678  4.144391678  4.144391678     0.241289935  0.241289935  0.241289935

VASP's OUTCAR for Ag3Hg, relaxed in r2SCAN+D4
  FREE ENERGIE OF THE ION-ELECTRON SYSTEM (eV)
  ---------------------------------------------------
  free  energy   TOTEN  =      -107.80676283 eV
  energy  without entropy=     -107.79972791  energy(sigma->0) =     -107.80324537
  Edisp (eV):   -0.77227
  in kB      -6.25621    -6.25621    -6.25621     0.00000     0.00000    -0.00000
  external pressure =       -6.26 kB  Pullay stress =        0.00 kB
 VOLUME and BASIS-vectors are now :
 -----------------------------------------------------------------------------
  energy-cutoff  :      600.00
  volume of cell :       71.78
      direct lattice vectors                 reciprocal lattice vectors
     4.155983484 -0.000000000  0.000000000     0.240616933  0.000000000  0.000000000
     0.000000000  4.155983484  0.000000000     0.000000000  0.240616933 -0.000000000
     0.000000000  0.000000000  4.155983484    -0.000000000  0.000000000  0.240616933
  length of vectors
     4.155983484  4.155983484  4.155983484     0.240616933  0.240616933  0.240616933

VASP's OUTCAR for Ag3Hg, relaxed in r2SCAN+rVV10
  FREE ENERGIE OF THE ION-ELECTRON SYSTEM (eV)
  ---------------------------------------------------
  free  energy   TOTEN  =      -104.99821125 eV
  energy  without entropy=     -104.99111591  energy(sigma->0) =     -104.99466358
  in kB      -5.53239    -5.53239    -5.53239    -0.00000     0.00000     0.00000
  external pressure =       -5.53 kB  Pullay stress =        0.00 kB
 VOLUME and BASIS-vectors are now :
 -----------------------------------------------------------------------------
  energy-cutoff  :      600.00
  volume of cell :       71.39
      direct lattice vectors                 reciprocal lattice vectors
     4.148381439 -0.000000000  0.000000000     0.241057872  0.000000000  0.000000000
     0.000000000  4.148381439  0.000000000     0.000000000  0.241057872 -0.000000000
     0.000000000  0.000000000  4.148381439    -0.000000000  0.000000000  0.241057872
  length of vectors
     4.148381439  4.148381439  4.148381439     0.241057872  0.241057872  0.241057872

VASP's OUTCAR for Hg gas, relaxed in r2SCAN+D3(BJ)
  FREE ENERGIE OF THE ION-ELECTRON SYSTEM (eV)
  ---------------------------------------------------
  free  energy   TOTEN  =       -48.82505484 eV
  energy  without entropy=      -48.82505484  energy(sigma->0) =      -48.82505484
 Edisp (eV)   -0.00050
  in kB      -0.02071    -0.02031    -0.01994     0.00000     0.00000     0.00000
  external pressure =       -0.02 kB  Pullay stress =        0.00 kB
 VOLUME and BASIS-vectors are now :
 -----------------------------------------------------------------------------
  energy-cutoff  :      600.00
  volume of cell :     1441.88
      direct lattice vectors                 reciprocal lattice vectors
    11.000000000  0.000000000  0.000000000     0.090909091  0.000000000  0.000000000
     0.000000000 11.300000000  0.000000000     0.000000000  0.088495575  0.000000000
     0.000000000  0.000000000 11.600000000     0.000000000  0.000000000  0.086206897
  length of vectors
    11.000000000 11.300000000 11.600000000     0.090909091  0.088495575  0.086206897

VASP's OUTCAR for Hg gas, relaxed in r2SCAN+D4
  FREE ENERGIE OF THE ION-ELECTRON SYSTEM (eV)
  ---------------------------------------------------
  free  energy   TOTEN  =       -48.82503536 eV
  energy  without entropy=      -48.82503536  energy(sigma->0) =      -48.82503536
  Edisp (eV):   -0.00047
  in kB      -0.02295    -0.02255    -0.02196     0.00000     0.00000     0.00000
  external pressure =       -0.02 kB  Pullay stress =        0.00 kB
 VOLUME and BASIS-vectors are now :
 -----------------------------------------------------------------------------
  energy-cutoff  :      600.00
  volume of cell :     1441.88
      direct lattice vectors                 reciprocal lattice vectors
    11.000000000  0.000000000  0.000000000     0.090909091  0.000000000  0.000000000
     0.000000000 11.300000000  0.000000000     0.000000000  0.088495575  0.000000000
     0.000000000  0.000000000 11.600000000     0.000000000  0.000000000  0.086206897
  length of vectors
    11.000000000 11.300000000 11.600000000     0.090909091  0.088495575  0.086206897

VASP's OUTCAR for Hg gas, relaxed in r2SCAN+rVV10
  FREE ENERGIE OF THE ION-ELECTRON SYSTEM (eV)
  ---------------------------------------------------
  free  energy   TOTEN  =       -47.96823163 eV
  energy  without entropy=      -47.96823163  energy(sigma->0) =      -47.96823163
  in kB      -0.02074    -0.02054    -0.02019    -0.00000     0.00000     0.00000
  external pressure =       -0.02 kB  Pullay stress =        0.00 kB
 VOLUME and BASIS-vectors are now :
 -----------------------------------------------------------------------------
  energy-cutoff  :      600.00
  volume of cell :     1441.88
      direct lattice vectors                 reciprocal lattice vectors
    11.000000000  0.000000000  0.000000000     0.090909091  0.000000000  0.000000000
     0.000000000 11.300000000  0.000000000     0.000000000  0.088495575  0.000000000
     0.000000000  0.000000000 11.600000000     0.000000000  0.000000000  0.086206897
  length of vectors
    11.000000000 11.300000000 11.600000000     0.090909091  0.088495575  0.086206897

VASP's OUTCAR for Ag, relaxed in r2SCAN+D3(BJ)
  FREE ENERGIE OF THE ION-ELECTRON SYSTEM (eV)
  ---------------------------------------------------
  free  energy   TOTEN  =       -19.54610202 eV
  energy  without entropy=      -19.54454098  energy(sigma->0) =      -19.54532150
 Edisp (eV)   -0.28274
  in kB      -8.78462    -8.78462    -8.78462    -0.00000     0.00000    -0.00000
  external pressure =       -8.78 kB  Pullay stress =        0.00 kB
 VOLUME and BASIS-vectors are now :
 -----------------------------------------------------------------------------
  energy-cutoff  :      600.00
  volume of cell :       16.85
      direct lattice vectors                 reciprocal lattice vectors
     0.000000000  2.034704187  2.034704187    -0.245735967  0.245735967  0.245735967
     2.034704187 -0.000000000  2.034704187     0.245735967 -0.245735967  0.245735967
     2.034704187  2.034704187 -0.000000000     0.245735967  0.245735967 -0.245735967
  length of vectors
     2.877506256  2.877506256  2.877506256     0.425627179  0.425627179  0.425627179

VASP's OUTCAR for Ag, relaxed in r2SCAN+D4
  FREE ENERGIE OF THE ION-ELECTRON SYSTEM (eV)
  ---------------------------------------------------
  free  energy   TOTEN  =       -19.46258946 eV
  energy  without entropy=      -19.46094638  energy(sigma->0) =      -19.46176792
  Edisp (eV):   -0.19684
  in kB      -8.57998    -8.57998    -8.57998    -0.00000     0.00000    -0.00000
  external pressure =       -8.58 kB  Pullay stress =        0.00 kB
 VOLUME and BASIS-vectors are now :
 -----------------------------------------------------------------------------
  energy-cutoff  :      600.00
  volume of cell :       17.01
      direct lattice vectors                 reciprocal lattice vectors
    -0.000000000  2.041269703  2.041269703    -0.244945584  0.244945584  0.244945584
     2.041269703 -0.000000000  2.041269703     0.244945584 -0.244945584  0.244945584
     2.041269703  2.041269703 -0.000000000     0.244945584  0.244945584 -0.244945584
  length of vectors
     2.886791298  2.886791298  2.886791298     0.424258197  0.424258197  0.424258197

VASP's OUTCAR for Ag, relaxed in r2SCAN+rVV10
  FREE ENERGIE OF THE ION-ELECTRON SYSTEM (eV)
  ---------------------------------------------------
  free  energy   TOTEN  =       -18.76404647 eV
  energy  without entropy=      -18.76248359  energy(sigma->0) =      -18.76326503
  in kB      -8.49208    -8.49208    -8.49208     0.00000    -0.00000     0.00000
  external pressure =       -8.49 kB  Pullay stress =        0.00 kB
 VOLUME and BASIS-vectors are now :
 -----------------------------------------------------------------------------
  energy-cutoff  :      600.00
  volume of cell :       16.93
      direct lattice vectors                 reciprocal lattice vectors
     0.000000000  2.038219296  2.038219296    -0.245312171  0.245312171  0.245312171
     2.038219296  0.000000000  2.038219296     0.245312171 -0.245312171  0.245312171
     2.038219296  2.038219296 -0.000000000     0.245312171  0.245312171 -0.245312171
  length of vectors
     2.882477371  2.882477371  2.882477371     0.424893144  0.424893144  0.424893144

VASP's OUTCAR for K2NaTlO3, relaxed in r2SCAN+D3(BJ)
  FREE ENERGIE OF THE ION-ELECTRON SYSTEM (eV)
  ---------------------------------------------------
  free  energy   TOTEN  =      -404.84260226 eV
  energy  without entropy=     -404.84260226  energy(sigma->0) =     -404.84260226
 Edisp (eV)   -2.69100
  in kB      -0.97100    -1.64226    -0.61325     0.00000     0.00000     0.28701
  external pressure =       -1.08 kB  Pullay stress =        0.00 kB
 VOLUME and BASIS-vectors are now :
 -----------------------------------------------------------------------------
  energy-cutoff  :      600.00
  volume of cell :      511.62
      direct lattice vectors                 reciprocal lattice vectors
     6.247391752 -0.000000000  0.003250709     0.160057389  0.000000000  0.018083772
    -0.000000000  6.914005760  0.000000000     0.000000000  0.144633955  0.000000000
    -1.338144040  0.000000000 11.843759075    -0.000043930 -0.000000000  0.084427690
  length of vectors
     6.247392597  6.914005760 11.919113159     0.161075730  0.144633955  0.084427701

VASP's OUTCAR for K2NaTlO3, relaxed in r2SCAN+D4
  FREE ENERGIE OF THE ION-ELECTRON SYSTEM (eV)
  ---------------------------------------------------
  free  energy   TOTEN  =      -403.39840970 eV
  energy  without entropy=     -403.39840970  energy(sigma->0) =     -403.39840970
  Edisp (eV):   -1.22435
  in kB       0.01129     0.08730    -0.26486     0.00000     0.00000    -0.01772
  external pressure =       -0.06 kB  Pullay stress =        0.00 kB
 VOLUME and BASIS-vectors are now :
 -----------------------------------------------------------------------------
  energy-cutoff  :      600.00
  volume of cell :      516.70
      direct lattice vectors                 reciprocal lattice vectors
     6.270018671  0.000000000  0.012475679     0.159453839  0.000000000  0.017750644
     0.000000000  6.919860961  0.000000000     0.000000000  0.144511574  0.000000000
    -1.325421549  0.000000000 11.906246902    -0.000167080  0.000000000  0.083970924
  length of vectors
     6.270031083  6.919860961 11.979793720     0.160438811  0.144511574  0.083971090

VASP's OUTCAR for K2NaTlO3, relaxed in r2SCAN+rVV10
  FREE ENERGIE OF THE ION-ELECTRON SYSTEM (eV)
  ---------------------------------------------------
  free  energy   TOTEN  =      -394.57196873 eV
  energy  without entropy=     -394.57196873  energy(sigma->0) =     -394.57196873
  in kB      -0.40021     0.00022    -0.34319     0.00000     0.00000     0.05890
  external pressure =       -0.25 kB  Pullay stress =        0.00 kB
 VOLUME and BASIS-vectors are now :
 -----------------------------------------------------------------------------
  energy-cutoff  :      600.00
  volume of cell :      511.48
      direct lattice vectors                 reciprocal lattice vectors
     6.238971681  0.000000000 -0.030946141     0.160368591 -0.000000000  0.017291347
     0.000000000  6.890547221  0.000000000     0.000000000  0.145126355  0.000000000
    -1.283519366 -0.000000000 11.903999920     0.000416901 -0.000000000  0.084050328
  length of vectors
     6.239048429  6.890547221 11.972996119     0.161298096  0.145126355  0.084051362
